# A molecule's splitting by DFT for F1-1: Lu6GeAu

Its self-consistent runs, the preliminary ones and those for corrections included. Energies and band edges depend on the cutoff and k-points, and different programs and functionals share no zero. A gap that is reported also takes in k-points off these meshes
| Program | Functional | Cutoff (eV) | Cell | Å³/atom | k-points | Energy (eV) | Band edges on its mesh (eV) | Pressure (GPa) | Largest force (eV/Å) |
| --- | --- | --- | --- | --- | --- | --- | --- | --- | --- |
| Our DFT code | r2scan | 500 | Lu24Au4Ge4 | 25.677 | 6 | −423730.53795 |  | 0.428 | 0.0372 |
| Our DFT code | r2scan | 500 | Lu24Au4Ge4 | 25.867 | 16 | −423730.52764 |  | −0.001 | 0.0029 |
| Our DFT code | r2scan | 500 | Lu24Au4Ge4 | 25.867 | 30 | −423730.52576 |  | 0.001 | 0.0079 |
| Our DFT code | r2scan | 500 | Lu24Au4Ge4 | 66.183 | 6 | −423715.76917 |  | −0.457 | 0.3324 |
| Our DFT code | r2scan | 500 | N2 | 975.000 | 1 | −769.62410 | −10.6329 −1.5162 | 0.000 | 0.0026 |
| Our DFT code | r2scan | 500 | Lu24Au4Ge4N2 | 62.290 | 6 | −424488.30923 |  | −0.258 | 0.9389 |
| Our DFT code | r2scan | 500 | Lu24Au4Ge4 | 66.183 | 6 | −423715.76583 |  | −0.461 | 0.3340 |
| Our DFT code | r2scan | 500 | Lu24Au4Ge4N2 | 62.290 | 6 | −424487.91749 |  | −0.243 | 0.9743 |
| Our DFT code | r2scan | 500 | Lu24Au4Ge4 | 66.183 | 6 | −423715.76584 |  | −0.461 | 0.3340 |
| Our DFT code | r2scan | 500 | Lu24Au4Ge4N2 | 62.290 | 6 | −424487.92435 | 3.8627 3.8741 | −0.333 | 0.5812 |
| Our DFT code | r2scan | 500 | Lu24Au4Ge4N2 | 62.290 | 6 | −424488.03017 |  | −0.143 | 0.6249 |
| Our DFT code | r2scan | 500 | Lu24Au4Ge4N2 | 62.290 | 6 | −424487.67092 |  | −0.107 | 0.8903 |
| Our DFT code | r2scan | 500 | Lu24Au4Ge4N2 | 62.290 | 6 | −424487.54173 |  | −0.202 | 0.6858 |
| Our DFT code | r2scan | 500 | Lu24Au4Ge4N2 | 62.290 | 6 | −424488.35089 |  | −0.233 | 0.7356 |
| Our DFT code | r2scan | 500 | Lu24Au4Ge4N2 | 62.290 | 6 | −424488.35697 |  | −0.226 | 0.7821 |
| Our DFT code | r2scan | 500 | Lu24Au4Ge4N2 | 62.290 | 6 | −424488.35813 |  | −0.226 | 0.7603 |
| Our DFT code | r2scan | 500 | Lu24Au4Ge4N2 | 62.290 | 6 | −424488.58840 |  | −0.201 | 2.4891 |
| Our DFT code | r2scan | 500 | Lu24Au4Ge4N2 | 62.290 | 6 | −424485.40126 |  | −0.491 | 0.9865 |
| Our DFT code | r2scan | 500 | Lu24Au4Ge4N2 | 62.290 | 6 | −424485.42669 |  | −0.491 | 0.3631 |
| Our DFT code | r2scan | 500 | Lu24Au4Ge4N2 | 62.290 | 6 | −424485.54947 |  | −0.612 | 0.3878 |
| Our DFT code | r2scan | 500 | Lu24Au4Ge4N2 | 62.290 | 6 | −424485.81168 |  | −0.539 | 0.3865 |
| Our DFT code | r2scan | 500 | Lu24Au4Ge4N2 | 62.290 | 6 | −424485.82531 |  | −0.461 | 0.3674 |
| Our DFT code | r2scan | 500 | Lu24Au4Ge4N2 | 62.290 | 6 | −424485.80245 |  | −0.457 | 0.4004 |
| Our DFT code | r2scan | 500 | Lu24Au4Ge4N2 | 62.290 | 6 | −424485.79805 |  | −0.506 | 0.5879 |
| Our DFT code | r2scan | 500 | Lu24Au4Ge4N2 | 62.290 | 6 | −424486.43833 |  | −0.497 | 0.4423 |
| Our DFT code | r2scan | 500 | Lu24Au4Ge4N2 | 62.290 | 6 | −424486.50888 |  | −0.402 | 0.3559 |
| Our DFT code | r2scan | 500 | Lu24Au4Ge4N2 | 62.290 | 6 | −424486.49729 |  | −0.436 | 0.5090 |
| Our DFT code | r2scan | 500 | Lu24Au4Ge4N2 | 62.290 | 6 | −424487.54452 |  | −0.632 | 1.3049 |
| Our DFT code | r2scan | 500 | Lu24Au4Ge4N2 | 62.290 | 6 | −424488.17287 |  | −0.498 | 0.8750 |
| Our DFT code | r2scan | 500 | Lu24Au4Ge4N2 | 62.290 | 6 | −424488.96558 |  | −0.465 | 0.4882 |
| Our DFT code | r2scan | 500 | Lu24Au4Ge4N2 | 62.290 | 6 | −424488.96724 |  | −0.412 | 0.7047 |
| Our DFT code | r2scan | 500 | Lu24Au4Ge4N2 | 62.290 | 6 | −424488.96722 |  | −0.412 | 0.7194 |
| Our DFT code | r2scan | 500 | Lu24Au4Ge4N2 | 62.290 | 6 | −424488.82047 |  | −0.168 | 0.8103 |
| Our DFT code | r2scan | 500 | Lu24Au4Ge4N2 | 62.290 | 6 | −424488.37399 |  | −0.224 | 0.8197 |
| Our DFT code | r2scan | 500 | Lu24Au4Ge4N2 | 62.290 | 6 | −424488.18124 |  | −0.394 | 0.3881 |
| Our DFT code | r2scan | 500 | Lu24Au4Ge4N2 | 62.290 | 6 | −424489.02800 |  | −0.401 | 0.4113 |
| Our DFT code | r2scan | 500 | Lu24Au4Ge4N2 | 62.290 | 6 | −424488.91206 |  | −0.197 | 0.6761 |
| Our DFT code | r2scan | 500 | Lu24Au4Ge4N2 | 62.290 | 6 | −424491.63685 | 3.9023 3.9039 | −0.252 | 0.6340 |
| Our DFT code | r2scan | 500 | Lu24Au4Ge4N2 | 62.290 | 14 | −424488.36958 |  | −0.225 | 0.7555 |
| Our DFT code | r2scan | 500 | Lu24Au4Ge4 | 66.183 | 12 | −423715.76883 |  | −0.458 | 0.3313 |
| Our DFT code | r2scan | 500 | Lu24Au4Ge4 | 66.183 | 6 | −423715.76572 |  | −0.467 | 0.3427 |
| Our DFT code | r2scan | 500 | Lu24Au4Ge4N2 | 62.290 | 14 | −424489.03833 |  | −0.399 | 0.4150 |
| Our DFT code | r2scan | 500 | Lu24Au4Ge4 | 66.183 | 6 | −423715.76557 |  | −0.466 | 0.3380 |
| Our DFT code | r2scan | 500 | Lu24Au4Ge4N2 | 62.290 | 14 | −424491.64632 |  | −0.252 | 0.6354 |

Further known sources of error: the slab's atoms that were held still.
